# The search for the structures of USb3Ir2 (part 3 of 5)

USb3Ir2 is treated as an alloy, with no charges. A search relaxed 10207 starts, in cells of up to 60 atoms, and found 723 distinct states, numbered from the lowest. These energies come from the open learned potential PET-OMat (pet-omat-s v1.0.0), an open potential that learned PBE, not from DFT, and are for static structures at zero pressure. They are in meV per atom above the lowest state. A structure is given by its space group, its conventional cell in Å and degrees, and one atom of each site, with its Wyckoff position and fractional coordinates. Wave vectors and meshes refer to the primitive cell that was calculated, which isn't always the one printed. An atom's neighbours are those within 1.2 times the distance of its nearest, with each distance scaled by the two atoms' covalent radii, and any within the sum of those radii.

## The low-lying structures

S69, with 24 atoms in the cell that was calculated:
P1; a 6.571, b 8.144, c 11.096, α 86.3, β 73.0, γ 84.3
U 0.063 0.382 0.860
U 0.560 0.638 0.613
U 0.063 0.882 0.360
U 0.108 0.029 0.056
Sb 0.835 0.751 0.985
Sb 0.347 0.666 0.936
Sb 0.599 0.306 0.812
Sb 0.304 0.012 0.735
Sb 0.853 0.916 0.677
Sb 0.098 0.552 0.570
Sb 0.810 0.249 0.476
Sb 0.348 0.167 0.436
Sb 0.606 0.796 0.323
Sb 0.303 0.497 0.234
Sb 0.871 0.407 0.185
Sb 0.572 0.101 0.093
Ir 0.395 0.806 0.140
Ir 0.776 0.597 0.786
Ir 0.888 0.082 0.873
Ir 0.276 0.843 0.534
Ir 0.389 0.331 0.632
Ir 0.779 0.091 0.275
Ir 0.891 0.575 0.390
Ir 0.288 0.331 0.031
U has 5 to 8 neighbours at 2.68–3.53 Å (uncounted ones from 3.35); Sb has 4 to 8 neighbours at 2.68–3.63 Å (uncounted ones from 3.26); Ir has 5 or 6 neighbours at 2.68–2.82 Å (uncounted ones from 2.80).
Volume 23.52 Å³/atom. Energy +60.5 meV/atom.

S70, with 24 atoms in the cell that was calculated:
P1; a 7.249, b 9.186, c 9.267, α 61.3, β 89.8, γ 89.6
U 0.767 0.007 0.993
U 0.478 0.676 0.669
U 0.985 0.335 0.335
U 0.166 0.887 0.382
Sb 0.302 0.019 0.998
Sb 0.677 0.594 0.088
Sb 0.323 0.580 0.338
Sb 0.178 0.682 0.930
Sb 0.806 0.657 0.436
Sb 0.818 0.917 0.669
Sb 0.315 0.067 0.578
Sb 0.682 0.081 0.324
Sb 0.317 0.337 0.087
Sb 0.667 0.318 0.600
Sb 0.814 0.418 0.917
Sb 0.181 0.408 0.678
Ir 0.005 0.157 0.157
Ir 0.998 0.169 0.661
Ir 0.498 0.320 0.849
Ir 0.994 0.673 0.183
Ir 0.504 0.851 0.849
Ir 0.507 0.852 0.287
Ir 0.015 0.673 0.672
Ir 0.506 0.331 0.337
U has 7 to 12 neighbours at 2.62–3.52 Å (uncounted ones from 3.35); Sb has 5 to 7 neighbours at 2.61–3.88 Å (uncounted ones from 3.40); Ir has 6 to 8 neighbours at 2.61–3.77 Å (uncounted ones from 2.91).
Volume 22.55 Å³/atom. Energy +60.9 meV/atom.

S71, with 12 atoms in the cell that was calculated:
Cc; a 10.680, b 8.197, c 7.364, α 90.0, β 118.1, γ 90.0
U 4a 0.132 0.172 0.201
Sb 4a 0.875 0.584 0.688
Sb 4a 0.181 0.417 0.668
Sb 4a 0.933 0.843 0.186
Ir 4a 0.346 0.363 0.477
Ir 4a 0.718 0.355 0.398
U has 4 neighbours at 2.71–2.91 Å; Sb has 5 to 7 neighbours at 2.70–3.80 Å (uncounted ones from 3.28, among them Sb); Ir has 6 or 7 neighbours at 2.70–2.91 Å (uncounted ones from 2.81).
Volume 23.68 Å³/atom. Energy +61.2 meV/atom.

S72, with 18 atoms in the cell that was calculated:
Cm; a 24.062, b 4.616, c 8.070, α 90.0, β 108.8, γ 90.0
U 2a 0.165 0.500 0.001
U 2a 0.330 0.500 0.500
U 2a 0.000 0.500 0.504
Sb 2a 0.166 0.000 0.502
Sb 2a 0.082 0.500 0.249
Sb 2a 0.252 0.500 0.755
Sb 2a 0.334 0.000 0.999
Sb 2a 0.248 0.000 0.246
Sb 2a 0.413 0.000 0.734
Sb 2a 0.499 0.500 0.007
Sb 2a 0.419 0.500 0.264
Sb 2a 0.082 0.000 0.754
Ir 2a 0.207 0.500 0.373
Ir 2a 0.207 0.000 0.875
Ir 2a 0.372 0.000 0.365
Ir 2a 0.374 0.500 0.864
Ir 2a 0.043 0.000 0.382
Ir 2a 0.041 0.500 0.876
U has 10 neighbours at 2.78–3.30 Å; Sb has 6 to 10 neighbours at 2.79–3.32 Å (uncounted ones from 3.26); Ir has 2 to 8 neighbours at 2.78–2.93 Å (uncounted ones from 2.82).
Volume 23.56 Å³/atom. Energy +61.6 meV/atom.

S73, with 48 atoms in the cell that was calculated:
P1; a 7.312, b 9.233, c 15.902, α 88.6, β 89.4, γ 89.9
U 0.756 0.496 0.498
U 0.278 0.991 0.009
U 0.502 0.001 0.335
U 0.025 0.988 0.665
U 0.779 0.016 0.003
U 0.253 0.493 0.495
U 0.456 0.443 0.822
U 0.992 0.508 0.164
Sb 0.330 0.832 0.802
Sb 0.690 0.108 0.791
Sb 0.827 0.252 0.336
Sb 0.182 0.747 0.338
Sb 0.182 0.127 0.456
Sb 0.820 0.868 0.456
Sb 0.679 0.124 0.542
Sb 0.320 0.859 0.539
Sb 0.679 0.740 0.659
Sb 0.319 0.247 0.658
Sb 0.185 0.129 0.201
Sb 0.832 0.881 0.205
Sb 0.325 0.380 0.290
Sb 0.688 0.622 0.294
Sb 0.791 0.728 0.833
Sb 0.077 0.232 0.890
Sb 0.180 0.628 0.950
Sb 0.786 0.413 0.969
Sb 0.658 0.684 0.039
Sb 0.336 0.377 0.043
Sb 0.694 0.251 0.163
Sb 0.323 0.753 0.167
Sb 0.170 0.602 0.699
Sb 0.817 0.372 0.703
Ir 0.998 0.718 0.571
Ir 0.998 0.261 0.576
Ir 0.509 0.004 0.156
Ir 0.994 0.965 0.836
Ir 0.502 0.268 0.421
Ir 0.504 0.723 0.422
Ir 0.008 0.001 0.331
Ir 0.486 0.986 0.664
Ir 0.010 0.232 0.065
Ir 0.013 0.781 0.071
Ir 0.500 0.493 0.643
Ir 0.006 0.499 0.348
Ir 0.334 0.117 0.809
Ir 0.537 0.202 0.942
Ir 0.988 0.490 0.833
Ir 0.517 0.508 0.164
U has 7 to 14 neighbours at 2.64–3.68 Å (uncounted ones from 3.42); Sb has 4 to 8 neighbours at 2.52–3.81 Å (uncounted ones from 3.18); Ir has 5 to 10 neighbours at 2.52–3.84 Å (uncounted ones from 2.80).
Volume 22.36 Å³/atom. Energy +61.7 meV/atom.

S74, with 48 atoms in the cell that was calculated:
P1; a 9.255, b 11.605, c 11.820, α 77.2, β 67.2, γ 67.3
U 0.993 0.627 0.375
U 0.018 0.375 0.608
U 0.315 0.396 0.938
U 0.660 0.829 0.836
U 0.996 0.111 0.880
U 0.996 0.876 0.133
U 0.332 0.908 0.426
U 0.674 0.327 0.344
Sb 0.405 0.675 0.002
Sb 0.410 0.613 0.302
Sb 0.306 0.384 0.215
Sb 0.384 0.443 0.605
Sb 0.086 0.710 0.894
Sb 0.086 0.241 0.078
Sb 0.915 0.491 0.174
Sb 0.859 0.496 0.871
Sb 0.649 0.353 0.073
Sb 0.675 0.792 0.121
Sb 0.571 0.572 0.759
Sb 0.588 0.132 0.956
Sb 0.415 0.169 0.502
Sb 0.401 0.131 0.804
Sb 0.327 0.886 0.709
Sb 0.330 0.944 0.139
Sb 0.086 0.196 0.389
Sb 0.080 0.744 0.578
Sb 0.919 0.987 0.680
Sb 0.914 0.039 0.374
Sb 0.669 0.864 0.550
Sb 0.704 0.287 0.629
Sb 0.585 0.068 0.261
Sb 0.592 0.630 0.452
Ir 0.837 0.648 0.658
Ir 0.839 0.921 0.925
Ir 0.734 0.319 0.837
Ir 0.309 0.414 0.425
Ir 0.146 0.600 0.107
Ir 0.146 0.508 0.800
Ir 0.331 0.670 0.664
Ir 0.658 0.577 0.090
Ir 0.847 0.142 0.163
Ir 0.856 0.422 0.425
Ir 0.703 0.821 0.328
Ir 0.303 0.927 0.929
Ir 0.147 0.100 0.607
Ir 0.151 0.821 0.333
Ir 0.332 0.161 0.173
Ir 0.668 0.082 0.591
U has 5 to 12 neighbours at 2.51–3.92 Å (uncounted ones from 3.39); Sb has 5 to 7 neighbours at 2.51–3.76 Å (uncounted ones from 3.06); Ir has 4 to 8 neighbours at 2.51–3.70 Å (uncounted ones from 2.82).
Volume 22.41 Å³/atom. Energy +61.8 meV/atom.

S75, with 18 atoms in the cell that was calculated:
P1; a 6.521, b 8.077, c 9.247, α 106.7, β 90.1, γ 113.5
U 0.505 0.005 0.000
U 0.823 0.656 0.662
U 0.498 0.998 0.494
Sb 0.653 0.327 0.825
Sb 0.006 0.996 0.991
Sb 0.158 0.335 0.832
Sb 0.356 0.682 0.167
Sb 0.165 0.334 0.328
Sb 0.660 0.326 0.332
Sb 0.842 0.664 0.162
Sb 0.997 0.988 0.499
Sb 0.338 0.677 0.667
Ir 0.419 0.326 0.078
Ir 0.406 0.330 0.579
Ir 0.083 0.662 0.417
Ir 0.087 0.669 0.911
Ir 0.755 0.005 0.749
Ir 0.765 0.004 0.248
U has 10 neighbours at 2.76–3.30 Å; Sb has 6 to 10 neighbours at 2.79–3.34 Å (uncounted ones from 3.23); Ir has 2 to 7 neighbours at 2.76–2.92 Å (uncounted ones from 2.82).
Volume 23.56 Å³/atom. Energy +62.2 meV/atom.

S76, with 12 atoms in the cell that was calculated:
P1; a 4.286, b 5.023, c 13.325, α 79.2, β 87.0, γ 89.9
U 0.725 0.601 0.724
U 0.285 0.848 0.291
Sb 0.311 0.771 0.035
Sb 0.760 0.503 0.469
Sb 0.699 0.298 0.979
Sb 0.248 0.947 0.545
Sb 0.799 0.363 0.234
Sb 0.210 0.087 0.780
Ir 0.277 0.316 0.361
Ir 0.798 0.908 0.151
Ir 0.731 0.132 0.652
Ir 0.212 0.552 0.863
U has 6 neighbours at 2.66–3.35 Å (uncounted ones from 3.40); Sb has 6 or 8 neighbours at 2.71–3.52 Å (uncounted ones from 3.33); Ir has 5 or 6 neighbours at 2.66–2.85 Å (uncounted ones from 2.82).
Volume 23.45 Å³/atom. Energy +62.2 meV/atom.

S77, with 24 atoms in the cell that was calculated:
P1; a 6.532, b 9.294, c 10.394, α 116.5, β 90.1, γ 90.1
U 0.840 0.982 0.377
U 0.336 0.358 0.626
U 0.828 0.736 0.878
U 0.841 0.482 0.368
Sb 0.335 0.237 0.869
Sb 0.351 0.862 0.627
Sb 0.837 0.231 0.877
Sb 0.853 0.851 0.620
Sb 0.343 0.991 0.381
Sb 0.331 0.603 0.122
Sb 0.828 0.614 0.129
Sb 0.326 0.727 0.870
Sb 0.837 0.361 0.622
Sb 0.343 0.478 0.374
Sb 0.329 0.107 0.121
Sb 0.828 0.104 0.126
Ir 0.077 0.975 0.874
Ir 0.601 0.112 0.626
Ir 0.095 0.732 0.374
Ir 0.580 0.857 0.125
Ir 0.072 0.483 0.873
Ir 0.589 0.611 0.623
Ir 0.087 0.230 0.369
Ir 0.592 0.358 0.129
U has 10 neighbours at 2.76–3.31 Å; Sb has 5 to 10 neighbours at 2.77–3.33 Å (uncounted ones from 3.24); Ir has 1 to 7 neighbours at 2.76–2.89 Å (uncounted ones from 2.81).
Volume 23.54 Å³/atom. Energy +62.4 meV/atom.

S78, with 48 atoms in the cell that was calculated:
P1; a 6.438, b 12.913, c 14.295, α 115.4, β 90.3, γ 90.1
U 0.361 0.998 0.999
U 0.646 0.126 0.751
U 0.388 0.749 0.503
U 0.647 0.884 0.255
U 0.370 0.498 0.994
U 0.658 0.626 0.750
U 0.348 0.250 0.499
U 0.513 0.617 0.248
Sb 0.502 0.003 0.502
Sb 0.507 0.375 0.746
Sb 0.108 0.277 0.849
Sb 0.900 0.054 0.903
Sb 0.897 0.199 0.599
Sb 0.117 0.969 0.643
Sb 0.502 0.752 0.002
Sb 0.475 0.123 0.249
Sb 0.095 0.023 0.353
Sb 0.886 0.792 0.401
Sb 0.900 0.957 0.103
Sb 0.134 0.717 0.157
Sb 0.485 0.497 0.499
Sb 0.502 0.877 0.752
Sb 0.104 0.776 0.850
Sb 0.909 0.549 0.904
Sb 0.907 0.704 0.595
Sb 0.101 0.475 0.651
Sb 0.610 0.364 0.247
Sb 0.485 0.247 0.996
Sb 0.127 0.531 0.346
Sb 0.882 0.302 0.392
Sb 0.878 0.455 0.101
Sb 0.101 0.216 0.144
Ir 0.295 0.171 0.661
Ir 0.291 0.079 0.833
Ir 0.711 0.360 0.907
Ir 0.716 0.897 0.599
Ir 0.289 0.915 0.164
Ir 0.295 0.825 0.351
Ir 0.702 0.121 0.409
Ir 0.731 0.661 0.107
Ir 0.300 0.670 0.664
Ir 0.303 0.581 0.836
Ir 0.709 0.870 0.914
Ir 0.709 0.380 0.582
Ir 0.267 0.421 0.146
Ir 0.264 0.326 0.341
Ir 0.722 0.589 0.396
Ir 0.697 0.137 0.091
U has 6 to 11 neighbours at 2.66–3.51 Å (uncounted ones from 3.35); Sb has 4 to 8 neighbours at 2.63–3.74 Å (uncounted ones from 3.25); Ir has 5 to 7 neighbours at 2.63–3.08 Å (uncounted ones from 2.81, among them Ir).
Volume 22.37 Å³/atom. Energy +62.4 meV/atom.

S79, with 24 atoms in the cell that was calculated:
P1; a 6.460, b 6.581, c 13.113, α 91.4, β 90.9, γ 90.3
U 0.731 0.870 0.762
U 0.191 0.324 0.758
U 0.299 0.840 0.497
U 0.237 0.369 0.235
Sb 0.630 0.187 0.565
Sb 0.409 0.691 0.955
Sb 0.038 0.035 0.950
Sb 0.783 0.721 0.532
Sb 0.234 0.829 0.737
Sb 0.695 0.377 0.801
Sb 0.546 0.204 0.068
Sb 0.739 0.875 0.269
Sb 0.194 0.349 0.493
Sb 0.919 0.526 0.067
Sb 0.235 0.869 0.234
Sb 0.738 0.372 0.290
Ir 0.464 0.544 0.638
Ir 0.445 0.084 0.880
Ir 0.008 0.622 0.877
Ir 0.013 0.069 0.614
Ir 0.524 0.608 0.144
Ir 0.455 0.113 0.372
Ir 0.023 0.636 0.370
Ir 0.944 0.127 0.142
U has 7 to 10 neighbours at 2.67–3.32 Å (uncounted ones from 3.35); Sb has 4 to 9 neighbours at 2.64–3.75 Å (uncounted ones from 3.20); Ir has 3 to 7 neighbours at 2.64–3.15 Å (uncounted ones from 2.80).
Volume 23.22 Å³/atom. Energy +62.8 meV/atom.

S80, with 24 atoms in the cell that was calculated:
Cm; a 13.183, b 9.227, c 9.290, α 90.0, β 90.1, γ 90.0
U 2a 0.252 0.000 0.253
U 2a 0.752 0.000 0.747
U 4b 0.504 0.750 0.000
Sb 4b 0.740 0.749 0.500
Sb 2a 0.253 0.000 0.742
Sb 4b 0.493 0.250 0.500
Sb 2a 0.998 0.000 0.754
Sb 2a 0.498 0.000 0.246
Sb 2a 0.510 0.000 0.762
Sb 2a 0.753 0.000 0.258
Sb 4b 0.256 0.750 0.000
Sb 2a 0.010 0.000 0.238
Ir 4b 0.376 0.250 0.751
Ir 2a 0.121 0.000 0.495
Ir 2a 0.634 0.000 0.011
Ir 2a 0.135 0.000 0.989
Ir 2a 0.621 0.000 0.506
Ir 4b 0.376 0.750 0.248
U has 10 neighbours at 2.83–3.32 Å; Sb has 6 to 8 neighbours at 2.78–3.32 Å (uncounted ones from 3.26); Ir has 4 to 8 neighbours at 2.78–2.90 Å (uncounted ones from 2.82).
Volume 23.54 Å³/atom. Energy +62.8 meV/atom.

S81, with 48 atoms in the cell that was calculated:
P1; a 9.277, b 9.343, c 14.539, α 89.9, β 89.8, γ 60.2
U 0.035 0.949 0.379
U 0.348 0.313 0.250
U 0.673 0.653 0.000
U 0.743 0.358 0.329
U 0.015 0.949 0.621
U 0.339 0.313 0.750
U 0.674 0.650 0.499
U 0.898 0.358 0.671
Sb 0.018 0.977 0.156
Sb 0.937 0.397 0.158
Sb 0.097 0.310 0.411
Sb 0.602 0.304 0.092
Sb 0.337 0.065 0.093
Sb 0.604 0.066 0.411
Sb 0.421 0.904 0.340
Sb 0.678 0.899 0.159
Sb 0.927 0.653 0.342
Sb 0.427 0.641 0.167
Sb 0.097 0.574 0.090
Sb 0.366 0.554 0.406
Sb 0.005 0.977 0.844
Sb 0.666 0.397 0.842
Sb 0.094 0.304 0.908
Sb 0.594 0.309 0.589
Sb 0.329 0.066 0.589
Sb 0.599 0.064 0.907
Sb 0.422 0.899 0.841
Sb 0.674 0.904 0.660
Sb 0.932 0.641 0.833
Sb 0.420 0.653 0.658
Sb 0.080 0.554 0.594
Sb 0.329 0.574 0.910
Ir 0.836 0.800 0.996
Ir 0.363 0.801 0.004
Ir 0.166 0.671 0.255
Ir 0.829 0.342 0.000
Ir 0.153 0.140 0.255
Ir 0.718 0.124 0.254
Ir 0.344 0.313 0.500
Ir 0.676 0.645 0.256
Ir 0.856 0.825 0.502
Ir 0.319 0.825 0.498
Ir 0.163 0.671 0.745
Ir 0.859 0.282 0.500
Ir 0.157 0.125 0.746
Ir 0.706 0.140 0.745
Ir 0.343 0.314 0.000
Ir 0.679 0.644 0.744
U has 7 to 10 neighbours at 2.50–3.53 Å (uncounted ones from 3.36); Sb has 4 to 7 neighbours at 2.62–3.82 Å (uncounted ones from 3.39); Ir has 5 to 8 neighbours at 2.50–3.64 Å (uncounted ones from 2.80).
Volume 22.79 Å³/atom. Energy +63.2 meV/atom.

S82, with 12 atoms in the cell that was calculated:
Pm; a 6.932, b 4.277, c 9.453, α 90.0, β 92.2, γ 90.0
U 1a 0.303 0.000 0.274
U 1a 0.085 0.000 0.787
Sb 1b 0.283 0.500 0.007
Sb 1a 0.786 0.000 0.267
Sb 1b 0.771 0.500 0.001
Sb 1b 0.080 0.500 0.507
Sb 1a 0.595 0.000 0.753
Sb 1b 0.561 0.500 0.487
Ir 1b 0.041 0.500 0.221
Ir 1a 0.523 0.000 0.037
Ir 1b 0.832 0.500 0.713
Ir 1a 0.307 0.000 0.558
U has 5 or 6 neighbours at 2.69–3.31 Å (uncounted ones from 3.35); Sb has 6 to 8 neighbours at 2.65–3.70 Å (uncounted ones from 3.30); Ir has 5 or 7 neighbours at 2.65–2.84 Å (uncounted ones from 2.87).
Volume 23.34 Å³/atom. Energy +63.6 meV/atom.

S83, with 48 atoms in the cell that was calculated:
P1; a 6.398, b 12.974, c 14.512, α 116.5, β 90.0, γ 90.1
U 0.345 0.000 0.998
U 0.647 0.372 0.248
U 0.353 0.249 0.494
U 0.643 0.626 0.741
U 0.361 0.477 0.980
U 0.654 0.875 0.246
U 0.347 0.754 0.496
U 0.650 0.128 0.747
Sb 0.524 0.625 0.262
Sb 0.496 0.501 0.496
Sb 0.104 0.322 0.347
Sb 0.900 0.155 0.097
Sb 0.898 0.598 0.398
Sb 0.116 0.428 0.144
Sb 0.496 0.878 0.746
Sb 0.519 0.761 0.987
Sb 0.113 0.574 0.847
Sb 0.894 0.402 0.595
Sb 0.895 0.849 0.892
Sb 0.102 0.675 0.642
Sb 0.498 0.122 0.246
Sb 0.500 0.001 0.495
Sb 0.099 0.813 0.331
Sb 0.004 0.661 0.103
Sb 0.902 0.100 0.394
Sb 0.098 0.908 0.141
Sb 0.499 0.373 0.739
Sb 0.499 0.245 0.996
Sb 0.100 0.076 0.848
Sb 0.902 0.905 0.602
Sb 0.886 0.360 0.901
Sb 0.100 0.176 0.644
Ir 0.288 0.504 0.334
Ir 0.292 0.243 0.159
Ir 0.703 0.294 0.407
Ir 0.715 0.444 0.097
Ir 0.287 0.756 0.830
Ir 0.289 0.492 0.655
Ir 0.710 0.548 0.889
Ir 0.702 0.708 0.585
Ir 0.294 0.997 0.328
Ir 0.582 0.652 0.098
Ir 0.719 0.799 0.418
Ir 0.717 0.964 0.083
Ir 0.285 0.255 0.832
Ir 0.296 0.998 0.660
Ir 0.704 0.044 0.909
Ir 0.706 0.206 0.580
U has 6 to 9 neighbours at 2.57–3.35 Å (uncounted ones from 3.35); Sb has 5 to 8 neighbours at 2.60–3.66 Å (uncounted ones from 3.22); Ir has 5 to 7 neighbours at 2.57–3.10 Å (uncounted ones from 2.80, among them Ir).
Volume 22.45 Å³/atom. Energy +64.1 meV/atom.

S84, with 48 atoms in the cell that was calculated:
P1; a 9.151, b 11.791, c 11.826, α 87.4, β 67.5, γ 67.4
U 0.600 0.407 0.388
U 0.242 0.412 0.100
U 0.497 0.840 0.174
U 0.142 0.826 0.878
U 0.740 0.932 0.587
U 0.030 0.334 0.628
U 0.810 0.147 0.207
U 0.326 0.075 0.733
Sb 0.518 0.799 0.893
Sb 0.588 0.485 0.836
Sb 0.244 0.130 0.043
Sb 0.209 0.700 0.132
Sb 0.826 0.580 0.258
Sb 0.280 0.380 0.810
Sb 0.947 0.377 0.962
Sb 0.901 0.678 0.023
Sb 0.967 0.615 0.716
Sb 0.531 0.551 0.145
Sb 0.211 0.454 0.383
Sb 0.656 0.247 0.947
Sb 0.368 0.643 0.617
Sb 0.018 0.292 0.379
Sb 0.071 0.004 0.340
Sb 0.782 0.629 0.560
Sb 0.698 0.203 0.628
Sb 0.796 0.885 0.304
Sb 0.465 0.878 0.461
Sb 0.477 0.173 0.477
Sb 0.457 0.123 0.209
Sb 0.033 0.042 0.639
Sb 0.713 0.950 0.880
Sb 0.149 0.762 0.437
Ir 0.014 0.043 0.979
Ir 0.766 0.926 0.089
Ir 0.486 0.664 0.357
Ir 0.511 0.334 0.188
Ir 0.742 0.413 0.589
Ir 0.965 0.334 0.178
Ir 0.246 0.583 0.929
Ir 0.996 0.665 0.344
Ir 0.738 0.591 0.930
Ir 0.274 0.415 0.590
Ir 0.989 0.200 0.812
Ir 0.003 0.826 0.683
Ir 0.232 0.914 0.098
Ir 0.476 0.830 0.683
Ir 0.490 0.160 0.840
Ir 0.244 0.094 0.434
U has 6 to 8 neighbours at 2.50–3.76 Å (uncounted ones from 3.37); Sb has 4 to 7 neighbours at 2.59–3.81 Å (uncounted ones from 3.07); Ir has 5 to 8 neighbours at 2.50–3.72 Å (uncounted ones from 2.87).
Volume 22.52 Å³/atom. Energy +64.4 meV/atom.

S85, with 18 atoms in the cell that was calculated:
P1; a 8.010, b 8.020, c 8.068, α 60.4, β 80.5, γ 70.4
U 0.739 0.427 0.325
U 0.240 0.251 0.672
U 0.740 0.755 0.665
Sb 0.239 0.920 0.329
Sb 0.992 0.347 0.995
Sb 0.495 0.842 0.992
Sb 0.984 0.653 0.351
Sb 0.490 0.170 0.341
Sb 0.241 0.594 0.998
Sb 0.985 0.012 0.655
Sb 0.745 0.086 0.004
Sb 0.490 0.499 0.663
Ir 0.365 0.543 0.334
Ir 0.866 0.719 0.995
Ir 0.366 0.878 0.665
Ir 0.863 0.047 0.332
Ir 0.364 0.214 0.994
Ir 0.859 0.370 0.678
U has 10 neighbours at 2.78–3.32 Å; Sb has 5 to 10 neighbours at 2.76–3.36 Å (uncounted ones from 3.25); Ir has 1 to 8 neighbours at 2.76–2.93 Å (uncounted ones from 2.81).
Volume 23.59 Å³/atom. Energy +64.6 meV/atom.

S86, with 54 atoms in the cell that was calculated:
P1; a 6.585, b 9.950, c 20.189, α 80.3, β 80.8, γ 79.7
U 0.581 0.027 0.874
U 0.042 0.311 0.335
U 0.192 0.404 0.001
U 0.942 0.695 0.668
U 0.374 0.645 0.336
U 0.520 0.735 0.004
U 0.265 0.030 0.665
U 0.708 0.978 0.336
U 0.862 0.071 0.003
Sb 0.747 0.021 0.708
Sb 0.396 0.373 0.841
Sb 0.602 0.362 0.682
Sb 0.518 0.306 0.372
Sb 0.829 0.336 0.502
Sb 0.964 0.996 0.548
Sb 0.672 0.391 0.046
Sb 0.245 0.294 0.169
Sb 0.776 0.251 0.222
Sb 0.076 0.358 0.708
Sb 0.733 0.714 0.838
Sb 0.872 0.376 0.881
Sb 0.849 0.639 0.371
Sb 0.160 0.667 0.503
Sb 0.289 0.330 0.547
Sb 0.001 0.726 0.046
Sb 0.576 0.629 0.170
Sb 0.107 0.585 0.223
Sb 0.410 0.691 0.709
Sb 0.088 0.046 0.838
Sb 0.199 0.706 0.883
Sb 0.184 0.973 0.371
Sb 0.495 0.001 0.502
Sb 0.626 0.663 0.547
Sb 0.344 0.061 0.039
Sb 0.911 0.961 0.169
Sb 0.438 0.921 0.221
Ir 0.213 0.912 0.957
Ir 0.397 0.170 0.763
Ir 0.622 0.876 0.625
Ir 0.831 0.121 0.428
Ir 0.399 0.159 0.283
Ir 0.987 0.211 0.094
Ir 0.551 0.251 0.957
Ir 0.726 0.514 0.764
Ir 0.952 0.210 0.623
Ir 0.161 0.455 0.426
Ir 0.731 0.492 0.283
Ir 0.313 0.546 0.096
Ir 0.872 0.583 0.960
Ir 0.056 0.840 0.763
Ir 0.293 0.542 0.622
Ir 0.495 0.790 0.427
Ir 0.064 0.826 0.283
Ir 0.644 0.881 0.095
U has 4 to 8 neighbours at 2.62–3.61 Å (uncounted ones from 3.35); Sb has 4 to 9 neighbours at 2.67–3.57 Å (uncounted ones from 3.24); Ir has 5 to 7 neighbours at 2.62–3.01 Å (uncounted ones from 2.80).
Volume 23.55 Å³/atom. Energy +64.9 meV/atom.

S87, with 24 atoms in the cell that was calculated:
P1; a 8.008, b 8.079, c 10.360, α 104.9, β 104.9, γ 109.6
U 0.876 0.873 0.255
U 0.625 0.628 0.753
U 0.371 0.368 0.243
U 0.003 0.498 0.502
Sb 0.996 0.003 0.007
Sb 0.872 0.388 0.749
Sb 0.124 0.127 0.754
Sb 0.741 0.246 0.994
Sb 0.752 0.736 0.495
Sb 0.636 0.129 0.259
Sb 0.504 0.997 0.504
Sb 0.499 0.506 0.000
Sb 0.371 0.864 0.744
Sb 0.249 0.756 0.001
Sb 0.254 0.253 0.500
Sb 0.122 0.617 0.249
Ir 0.496 0.260 0.747
Ir 0.128 0.376 0.003
Ir 0.252 0.001 0.255
Ir 0.884 0.126 0.505
Ir 0.998 0.757 0.751
Ir 0.625 0.878 0.005
Ir 0.748 0.490 0.241
Ir 0.382 0.625 0.496
U has 10 neighbours at 2.76–3.31 Å; Sb has 6 to 10 neighbours at 2.77–3.34 Å (uncounted ones from 3.23); Ir has 2 to 8 neighbours at 2.76–2.90 Å (uncounted ones from 2.82).
Volume 23.55 Å³/atom. Energy +65.0 meV/atom.

S88, with 36 atoms in the cell that was calculated:
P1; a 4.278, b 14.267, c 15.159, α 110.7, β 90.0, γ 90.0
U 0.000 0.107 0.152
U 0.000 0.601 0.482
U 0.000 0.623 0.821
U 0.001 0.626 0.159
U 0.000 0.108 0.486
U 0.999 0.113 0.822
Sb 0.999 0.364 0.315
Sb 0.501 0.289 0.443
Sb 0.500 0.556 0.296
Sb 0.500 0.790 0.647
Sb 0.999 0.869 0.819
Sb 0.499 0.549 0.634
Sb 0.001 0.377 0.011
Sb 0.501 0.297 0.133
Sb 0.500 0.568 0.972
Sb 0.000 0.870 0.324
Sb 0.501 0.792 0.446
Sb 0.500 0.057 0.297
Sb 0.499 0.291 0.647
Sb 0.999 0.376 0.815
Sb 0.499 0.052 0.637
Sb 0.501 0.801 0.948
Sb 0.502 0.802 0.148
Sb 0.499 0.064 0.970
Ir 0.500 0.473 0.435
Ir 0.001 0.182 0.344
Ir 0.500 0.482 0.782
Ir 0.000 0.680 0.671
Ir 0.501 0.484 0.108
Ir 0.000 0.188 0.014
Ir 0.500 0.979 0.441
Ir 0.001 0.684 0.348
Ir 0.500 0.978 0.779
Ir 0.999 0.183 0.678
Ir 0.500 0.974 0.104
Ir 0.001 0.693 0.013
U has 4 or 6 neighbours at 2.68–3.35 Å (uncounted ones from 3.35); Sb has 6 to 10 neighbours at 2.67–3.85 Å (uncounted ones from 3.25); Ir has 4 to 7 neighbours at 2.67–2.86 Å (uncounted ones from 2.80).
Volume 24.04 Å³/atom. Energy +65.6 meV/atom.

S89, with 12 atoms in the cell that was calculated:
I-42m; a 6.361, b 6.361, c 13.641, α 90.0, β 90.0, γ 90.0
U 4e 0.500 0.500 0.690
Sb 8i 0.212 0.212 0.559
Sb 4d 0.000 0.500 0.750
Ir 8i 0.319 0.319 0.856
U has 10 neighbours at 2.79–3.29 Å; Sb has 4 or 8 neighbours at 2.74–3.29 Å (uncounted ones from 3.14, among them Sb); Ir has 7 neighbours at 2.74–2.93 Å.
Volume 23.00 Å³/atom. Energy +65.6 meV/atom.

S90, with 48 atoms in the cell that was calculated:
P1; a 9.185, b 11.747, c 11.757, α 76.6, β 67.1, γ 68.1
U 0.315 0.921 0.413
U 0.675 0.824 0.819
U 0.994 0.492 0.591
U 0.097 0.243 0.407
U 0.989 0.886 0.127
U 0.003 0.118 0.889
U 0.319 0.439 0.902
U 0.668 0.333 0.341
Sb 0.974 0.653 0.335
Sb 0.919 0.993 0.677
Sb 0.699 0.304 0.616
Sb 0.565 0.643 0.453
Sb 0.348 0.875 0.703
Sb 0.583 0.078 0.258
Sb 0.419 0.174 0.499
Sb 0.687 0.872 0.542
Sb 0.936 0.062 0.362
Sb 0.412 0.125 0.798
Sb 0.071 0.745 0.581
Sb 0.325 0.952 0.131
Sb 0.915 0.495 0.170
Sb 0.664 0.804 0.120
Sb 0.074 0.716 0.886
Sb 0.582 0.139 0.956
Sb 0.328 0.390 0.195
Sb 0.596 0.587 0.748
Sb 0.408 0.683 0.995
Sb 0.670 0.368 0.050
Sb 0.908 0.551 0.869
Sb 0.399 0.620 0.298
Sb 0.084 0.257 0.072
Sb 0.338 0.450 0.626
Ir 0.972 0.283 0.689
Ir 0.307 0.930 0.921
Ir 0.151 0.830 0.330
Ir 0.848 0.447 0.418
Ir 0.179 0.074 0.592
Ir 0.674 0.838 0.332
Ir 0.327 0.666 0.674
Ir 0.673 0.094 0.580
Ir 0.845 0.156 0.152
Ir 0.315 0.415 0.417
Ir 0.148 0.332 0.823
Ir 0.837 0.931 0.924
Ir 0.155 0.597 0.087
Ir 0.646 0.347 0.843
Ir 0.318 0.165 0.180
Ir 0.659 0.588 0.087
U has 7 to 11 neighbours at 2.51–3.66 Å (uncounted ones from 3.36); Sb has 4 to 7 neighbours at 2.61–3.84 Å (uncounted ones from 3.27); Ir has 5 to 8 neighbours at 2.51–3.76 Å (uncounted ones from 2.83).
Volume 22.46 Å³/atom. Energy +66.1 meV/atom.

S91, with 48 atoms in the cell that was calculated:
P1; a 7.266, b 9.288, c 16.140, α 88.4, β 89.5, γ 89.6
U 0.482 0.989 0.678
U 0.023 0.524 0.849
U 0.755 0.002 0.000
U 0.264 0.013 0.997
U 0.257 0.555 0.521
U 0.531 0.494 0.157
U 0.060 0.974 0.324
U 0.358 0.198 0.447
Sb 0.668 0.489 0.494
Sb 0.697 0.367 0.953
Sb 0.333 0.246 0.834
Sb 0.202 0.902 0.527
Sb 0.833 0.119 0.794
Sb 0.835 0.753 0.661
Sb 0.172 0.875 0.807
Sb 0.337 0.638 0.714
Sb 0.697 0.748 0.833
Sb 0.339 0.636 0.954
Sb 0.701 0.380 0.712
Sb 0.824 0.113 0.539
Sb 0.190 0.257 0.656
Sb 0.681 0.869 0.451
Sb 0.337 0.715 0.332
Sb 0.195 0.372 0.035
Sb 0.825 0.605 0.292
Sb 0.835 0.235 0.150
Sb 0.188 0.363 0.282
Sb 0.328 0.113 0.193
Sb 0.688 0.220 0.315
Sb 0.694 0.866 0.201
Sb 0.846 0.635 0.030
Sb 0.192 0.739 0.158
Ir 0.009 0.393 0.524
Ir 0.020 0.510 0.684
Ir 0.522 0.256 0.584
Ir 0.016 0.218 0.922
Ir 0.503 0.739 0.573
Ir 0.512 0.994 0.853
Ir 0.024 0.999 0.666
Ir 0.512 0.498 0.833
Ir 0.001 0.215 0.400
Ir 0.014 0.988 0.138
Ir 0.516 0.762 0.072
Ir 0.007 0.742 0.412
Ir 0.514 0.218 0.067
Ir 0.506 0.464 0.342
Ir 0.001 0.491 0.160
Ir 0.474 0.985 0.328
U has 6 to 10 neighbours at 2.36–3.70 Å (uncounted ones from 3.37); Sb has 5 to 8 neighbours at 2.61–3.78 Å (uncounted ones from 3.33); Ir has 5 to 8 neighbours at 2.36–3.73 Å (uncounted ones from 2.81).
Volume 22.68 Å³/atom. Energy +66.1 meV/atom.

S92, with 48 atoms in the cell that was calculated:
P1; a 7.197, b 9.233, c 16.149, α 90.9, β 90.2, γ 90.1
U 0.291 0.513 0.471
U 0.834 0.671 0.665
U 0.515 0.963 0.666
U 0.976 0.485 0.838
U 0.239 0.989 0.992
U 0.738 0.991 0.995
U 0.490 0.497 0.154
U 0.996 0.003 0.322
Sb 0.515 0.292 0.595
Sb 0.672 0.357 0.955
Sb 0.313 0.243 0.833
Sb 0.176 0.854 0.539
Sb 0.792 0.118 0.793
Sb 0.682 0.251 0.331
Sb 0.169 0.853 0.784
Sb 0.337 0.592 0.693
Sb 0.669 0.754 0.832
Sb 0.323 0.617 0.948
Sb 0.824 0.109 0.535
Sb 0.128 0.222 0.675
Sb 0.680 0.864 0.446
Sb 0.317 0.751 0.320
Sb 0.173 0.359 0.034
Sb 0.819 0.625 0.281
Sb 0.816 0.242 0.158
Sb 0.168 0.370 0.288
Sb 0.314 0.117 0.199
Sb 0.801 0.515 0.481
Sb 0.315 0.119 0.456
Sb 0.676 0.877 0.196
Sb 0.818 0.623 0.035
Sb 0.174 0.749 0.152
Ir 0.997 0.757 0.916
Ir 0.071 0.465 0.595
Ir 0.989 0.204 0.924
Ir 0.521 0.721 0.567
Ir 0.474 0.992 0.855
Ir 0.954 0.955 0.663
Ir 0.516 0.486 0.825
Ir 0.794 0.385 0.715
Ir 0.004 0.268 0.426
Ir 0.995 0.994 0.137
Ir 0.496 0.765 0.067
Ir 0.008 0.735 0.408
Ir 0.493 0.222 0.072
Ir 0.495 0.497 0.326
Ir 0.999 0.494 0.158
Ir 0.497 0.000 0.326
U has 8 to 11 neighbours at 2.53–3.60 Å (uncounted ones from 3.37); Sb has 5 to 9 neighbours at 2.62–3.78 Å (uncounted ones from 3.14); Ir has 3 to 8 neighbours at 2.53–3.66 Å (uncounted ones from 2.81).
Volume 22.36 Å³/atom. Energy +66.3 meV/atom.

S93, with 12 atoms in the cell that was calculated:
P1; a 6.428, b 6.452, c 6.687, α 90.0, β 102.4, γ 90.1
U 0.276 0.428 0.612
U 0.725 0.928 0.388
Sb 0.020 0.728 0.903
Sb 0.980 0.228 0.096
Sb 0.238 0.910 0.464
Sb 0.492 0.076 0.916
Sb 0.508 0.576 0.085
Sb 0.762 0.410 0.536
Ir 0.037 0.116 0.726
Ir 0.963 0.616 0.274
Ir 0.601 0.741 0.700
Ir 0.398 0.241 0.300
U has 9 neighbours at 2.67–3.33 Å (uncounted ones from 3.41); Sb has 5 or 8 neighbours at 2.68–3.79 Å (uncounted ones from 3.26, among them Sb); Ir has 6 neighbours at 2.67–2.95 Å (uncounted ones from 2.94).
Volume 22.57 Å³/atom. Energy +66.3 meV/atom.

S94, with 24 atoms in the cell that was calculated:
P1; a 6.860, b 8.666, c 10.889, α 113.4, β 105.3, γ 90.2
U 0.773 0.014 0.609
U 0.380 0.672 0.403
U 0.761 0.258 0.113
U 0.774 0.516 0.616
Sb 0.277 0.747 0.110
Sb 0.399 0.141 0.379
Sb 0.802 0.771 0.118
Sb 0.887 0.148 0.386
Sb 0.278 0.022 0.619
Sb 0.404 0.404 0.886
Sb 0.886 0.398 0.879
Sb 0.268 0.286 0.133
Sb 0.865 0.647 0.380
Sb 0.280 0.518 0.617
Sb 0.403 0.898 0.879
Sb 0.888 0.898 0.877
Ir 0.041 0.050 0.161
Ir 0.614 0.869 0.327
Ir 0.052 0.291 0.667
Ir 0.636 0.126 0.834
Ir 0.039 0.544 0.172
Ir 0.628 0.372 0.340
Ir 0.054 0.790 0.660
Ir 0.628 0.626 0.834
U has 4 to 7 neighbours at 2.65–3.71 Å (uncounted ones from 3.35); Sb has 4 to 9 neighbours at 2.68–3.69 Å (uncounted ones from 3.29, among them Sb); Ir has 5 to 7 neighbours at 2.65–3.06 Å (uncounted ones from 2.81).
Volume 23.70 Å³/atom. Energy +66.5 meV/atom.

S95, with 24 atoms in the cell that was calculated:
P1; a 7.266, b 9.130, c 9.255, α 60.5, β 89.9, γ 89.7
U 0.778 0.000 0.997
U 0.244 0.984 0.026
U 0.487 0.324 0.329
U 0.172 0.115 0.623
Sb 0.049 0.670 0.656
Sb 0.330 0.400 0.680
Sb 0.690 0.421 0.904
Sb 0.802 0.334 0.578
Sb 0.177 0.330 0.071
Sb 0.814 0.083 0.322
Sb 0.680 0.912 0.668
Sb 0.313 0.949 0.405
Sb 0.673 0.683 0.408
Sb 0.321 0.676 0.918
Sb 0.179 0.581 0.332
Sb 0.814 0.590 0.085
Ir 0.001 0.846 0.307
Ir 0.002 0.844 0.831
Ir 0.494 0.682 0.162
Ir 0.000 0.297 0.836
Ir 0.510 0.120 0.745
Ir 0.504 0.156 0.132
Ir 0.006 0.322 0.334
Ir 0.480 0.671 0.662
U has 8 to 12 neighbours at 2.59–3.89 Å (uncounted ones from 3.38); Sb has 5 to 7 neighbours at 2.61–3.79 Å (uncounted ones from 3.11); Ir has 6 or 7 neighbours at 2.59–3.38 Å (uncounted ones from 2.98).
Volume 22.26 Å³/atom. Energy +66.6 meV/atom.

S96, with 24 atoms in the cell that was calculated:
P1; a 4.607, b 8.108, c 16.054, α 79.9, β 90.0, γ 73.5
U 0.810 0.382 0.300
U 0.058 0.886 0.179
U 0.312 0.379 0.552
U 0.816 0.371 0.805
Sb 0.681 0.640 0.121
Sb 0.433 0.135 0.238
Sb 0.189 0.622 0.367
Sb 0.930 0.139 0.489
Sb 0.559 0.882 0.431
Sb 0.694 0.613 0.617
Sb 0.436 0.129 0.742
Sb 0.062 0.877 0.676
Sb 0.193 0.616 0.860
Sb 0.309 0.382 0.048
Sb 0.943 0.116 0.992
Sb 0.566 0.870 0.927
Ir 0.621 0.759 0.278
Ir 0.376 0.248 0.395
Ir 0.130 0.741 0.525
Ir 0.880 0.242 0.648
Ir 0.631 0.738 0.769
Ir 0.379 0.243 0.897
Ir 0.123 0.754 0.028
Ir 0.871 0.259 0.144
U has 10 neighbours at 2.77–3.33 Å; Sb has 6 to 10 neighbours at 2.77–3.34 Å (uncounted ones from 3.23); Ir has 1 to 8 neighbours at 2.77–2.89 Å (uncounted ones from 2.80).
Volume 23.56 Å³/atom. Energy +66.6 meV/atom.

S97, with 48 atoms in the cell that was calculated:
P1; a 9.191, b 11.677, c 11.741, α 77.5, β 67.6, γ 67.9
U 0.955 0.876 0.155
U 0.969 0.623 0.405
U 0.658 0.550 0.116
U 0.331 0.155 0.160
U 0.997 0.138 0.867
U 0.673 0.068 0.600
U 0.324 0.671 0.670
U 0.918 0.940 0.807
Sb 0.584 0.208 0.883
Sb 0.562 0.535 0.849
Sb 0.661 0.850 0.055
Sb 0.674 0.281 0.113
Sb 0.916 0.419 0.255
Sb 0.906 0.624 0.804
Sb 0.077 0.629 0.965
Sb 0.076 0.325 0.007
Sb 0.320 0.380 0.706
Sb 0.327 0.449 0.137
Sb 0.388 0.545 0.375
Sb 0.956 0.397 0.648
Sb 0.232 0.827 0.903
Sb 0.572 0.697 0.386
Sb 0.571 0.003 0.326
Sb 0.656 0.365 0.551
Sb 0.640 0.799 0.624
Sb 0.900 0.113 0.302
Sb 0.073 0.127 0.455
Sb 0.052 0.828 0.533
Sb 0.289 0.871 0.207
Sb 0.290 0.963 0.630
Sb 0.403 0.046 0.875
Sb 0.409 0.241 0.428
Ir 0.139 0.077 0.083
Ir 0.176 0.313 0.327
Ir 0.208 0.676 0.208
Ir 0.684 0.575 0.580
Ir 0.840 0.665 0.182
Ir 0.839 0.398 0.907
Ir 0.659 0.334 0.329
Ir 0.328 0.420 0.919
Ir 0.488 0.722 0.007
Ir 0.144 0.576 0.589
Ir 0.344 0.159 0.665
Ir 0.712 0.056 0.070
Ir 0.848 0.168 0.676
Ir 0.823 0.903 0.415
Ir 0.685 0.851 0.818
Ir 0.321 0.912 0.410
U has 6 to 10 neighbours at 2.47–3.89 Å (uncounted ones from 3.35); Sb has 5 to 9 neighbours at 2.61–3.78 Å (uncounted ones from 3.20); Ir has 1 to 8 neighbours at 2.47–3.72 Å (uncounted ones from 2.81, among them Ir).
Volume 22.39 Å³/atom. Energy +66.9 meV/atom.

S98, with 12 atoms in the cell that was calculated:
P1; a 4.302, b 5.004, c 13.110, α 90.0, β 86.9, γ 90.0
U 0.720 0.494 0.717
U 0.281 0.993 0.283
Sb 0.306 0.787 0.028
Sb 0.756 0.761 0.455
Sb 0.694 0.287 0.971
Sb 0.243 0.261 0.545
Sb 0.794 0.479 0.227
Sb 0.205 0.979 0.773
Ir 0.273 0.497 0.355
Ir 0.794 0.983 0.143
Ir 0.727 0.997 0.645
Ir 0.206 0.483 0.857
U has 8 neighbours at 2.65–3.34 Å (uncounted ones from 3.42); Sb has 6 or 8 neighbours at 2.71–3.68 Å (uncounted ones from 3.30); Ir has 5 or 6 neighbours at 2.65–2.86 Å (uncounted ones from 2.82).
Volume 23.49 Å³/atom. Energy +67.0 meV/atom.

S99, with 48 atoms in the cell that was calculated:
P1; a 6.418, b 12.996, c 14.335, α 116.8, β 90.5, γ 90.1
U 0.498 0.946 0.248
U 0.258 0.099 0.370
U 0.997 0.922 0.500
U 0.504 0.193 0.748
U 0.006 0.179 0.001
U 0.496 0.436 0.252
U 0.988 0.429 0.503
U 0.497 0.697 0.752
Sb 0.996 0.685 0.998
Sb 0.986 0.874 0.247
Sb 0.505 0.995 0.497
Sb 0.686 0.724 0.349
Sb 0.789 0.000 0.099
Sb 0.285 0.625 0.146
Sb 0.004 0.125 0.750
Sb 0.503 0.252 0.999
Sb 0.708 0.983 0.854
Sb 0.808 0.252 0.606
Sb 0.209 0.393 0.896
Sb 0.296 0.874 0.650
Sb 0.995 0.375 0.252
Sb 0.493 0.501 0.505
Sb 0.690 0.219 0.350
Sb 0.788 0.496 0.105
Sb 0.199 0.640 0.393
Sb 0.294 0.132 0.158
Sb 0.003 0.629 0.752
Sb 0.493 0.758 0.000
Sb 0.706 0.481 0.858
Sb 0.792 0.747 0.602
Sb 0.201 0.899 0.899
Sb 0.301 0.371 0.643
Ir 0.296 0.814 0.342
Ir 0.658 0.727 0.161
Ir 0.846 0.067 0.418
Ir 0.171 0.913 0.093
Ir 0.324 0.063 0.840
Ir 0.677 0.974 0.662
Ir 0.824 0.311 0.911
Ir 0.187 0.148 0.584
Ir 0.296 0.314 0.354
Ir 0.678 0.224 0.160
Ir 0.813 0.559 0.411
Ir 0.177 0.400 0.090
Ir 0.332 0.564 0.836
Ir 0.680 0.478 0.667
Ir 0.813 0.817 0.906
Ir 0.171 0.649 0.587
U has 7 to 10 neighbours at 2.51–3.35 Å (uncounted ones from 3.35); Sb has 4 to 10 neighbours at 2.67–3.78 Å (uncounted ones from 3.26); Ir has 5 to 7 neighbours at 2.67–3.13 Å (uncounted ones from 2.83, among them Ir).
Volume 22.23 Å³/atom. Energy +67.8 meV/atom.

S100, with 48 atoms in the cell that was calculated:
P1; a 9.203, b 9.247, c 14.562, α 90.6, β 90.0, γ 119.6
U 0.013 0.017 0.380
U 0.012 0.019 0.124
U 0.681 0.359 0.252
U 0.323 0.656 0.005
U 0.993 0.982 0.875
U 0.988 0.017 0.617
U 0.661 0.322 0.757
U 0.357 0.683 0.460
Sb 0.588 0.912 0.160
Sb 0.627 0.680 0.325
Sb 0.671 0.081 0.407
Sb 0.677 0.581 0.092
Sb 0.915 0.327 0.094
Sb 0.910 0.584 0.411
Sb 0.077 0.406 0.340
Sb 0.070 0.670 0.169
Sb 0.322 0.926 0.335
Sb 0.332 0.415 0.160
Sb 0.412 0.082 0.094
Sb 0.416 0.339 0.408
Sb 0.574 0.901 0.660
Sb 0.578 0.658 0.853
Sb 0.689 0.080 0.916
Sb 0.673 0.585 0.593
Sb 0.900 0.312 0.588
Sb 0.915 0.578 0.915
Sb 0.080 0.402 0.840
Sb 0.106 0.768 0.682
Sb 0.344 0.919 0.856
Sb 0.332 0.400 0.666
Sb 0.411 0.083 0.584
Sb 0.401 0.312 0.912
Ir 0.148 0.841 0.006
Ir 0.147 0.296 0.003
Ir 0.299 0.155 0.249
Ir 0.690 0.838 0.499
Ir 0.850 0.143 0.250
Ir 0.195 0.575 0.599
Ir 0.662 0.324 0.000
Ir 0.336 0.667 0.256
Ir 0.139 0.858 0.492
Ir 0.146 0.292 0.499
Ir 0.283 0.120 0.752
Ir 0.716 0.849 0.007
Ir 0.842 0.144 0.747
Ir 0.821 0.662 0.759
Ir 0.664 0.332 0.500
Ir 0.337 0.667 0.765
U has 7 to 12 neighbours at 2.43–3.78 Å (uncounted ones from 3.37); Sb has 5 to 7 neighbours at 2.57–3.82 Å (uncounted ones from 3.16); Ir has 6 to 8 neighbours at 2.43–3.75 Å (uncounted ones from 2.81).
Volume 22.45 Å³/atom. Energy +67.9 meV/atom.

S101, with 48 atoms in the cell that was calculated:
P1; a 9.231, b 11.810, c 11.858, α 76.8, β 67.1, γ 67.0
U 0.994 0.871 0.133
U 0.997 0.633 0.375
U 0.345 0.908 0.412
U 0.664 0.868 0.761
U 0.003 0.444 0.554
U 0.004 0.041 0.940
U 0.317 0.429 0.933
U 0.670 0.335 0.327
Sb 0.395 0.129 0.808
Sb 0.419 0.169 0.496
Sb 0.316 0.951 0.139
Sb 0.358 0.886 0.692
Sb 0.079 0.757 0.576
Sb 0.075 0.196 0.386
Sb 0.897 0.037 0.378
Sb 0.922 0.000 0.676
Sb 0.663 0.303 0.623
Sb 0.996 0.250 0.755
Sb 0.598 0.639 0.459
Sb 0.589 0.067 0.257
Sb 0.412 0.622 0.306
Sb 0.416 0.678 0.000
Sb 0.326 0.458 0.635
Sb 0.324 0.382 0.212
Sb 0.078 0.256 0.081
Sb 0.085 0.713 0.885
Sb 0.910 0.557 0.877
Sb 0.915 0.499 0.180
Sb 0.663 0.797 0.113
Sb 0.666 0.363 0.049
Sb 0.577 0.131 0.957
Sb 0.582 0.578 0.760
Ir 0.825 0.917 0.914
Ir 0.844 0.652 0.667
Ir 0.721 0.818 0.307
Ir 0.328 0.418 0.422
Ir 0.143 0.824 0.331
Ir 0.174 0.079 0.579
Ir 0.333 0.673 0.667
Ir 0.657 0.083 0.598
Ir 0.835 0.419 0.422
Ir 0.836 0.157 0.164
Ir 0.649 0.337 0.840
Ir 0.330 0.920 0.922
Ir 0.163 0.345 0.841
Ir 0.152 0.602 0.101
Ir 0.327 0.164 0.173
Ir 0.664 0.576 0.094
U has 5 to 8 neighbours at 2.65–3.53 Å (uncounted ones from 3.37); Sb has 5 to 7 neighbours at 2.59–3.79 Å (uncounted ones from 3.44); Ir has 6 to 8 neighbours at 2.59–3.75 Å (uncounted ones from 3.84).
Volume 22.75 Å³/atom. Energy +68.8 meV/atom.

S102, with 48 atoms in the cell that was calculated:
P1; a 9.238, b 9.280, c 14.552, α 89.9, β 89.2, γ 60.5
U 0.031 0.963 0.890
U 0.338 0.325 0.759
U 0.671 0.662 0.502
U 0.877 0.362 0.672
U 0.758 0.380 0.850
U 0.008 0.000 0.136
U 0.329 0.347 0.258
U 0.666 0.674 0.010
Sb 0.012 0.974 0.664
Sb 0.103 0.316 0.926
Sb 0.581 0.321 0.592
Sb 0.314 0.090 0.603
Sb 0.606 0.094 0.915
Sb 0.422 0.923 0.850
Sb 0.660 0.930 0.672
Sb 0.923 0.660 0.848
Sb 0.423 0.658 0.671
Sb 0.058 0.573 0.608
Sb 0.369 0.576 0.913
Sb 0.984 0.024 0.357
Sb 0.919 0.423 0.169
Sb 0.644 0.433 0.342
Sb 0.078 0.339 0.414
Sb 0.592 0.335 0.099
Sb 0.337 0.086 0.100
Sb 0.582 0.087 0.417
Sb 0.406 0.925 0.346
Sb 0.677 0.922 0.167
Sb 0.914 0.679 0.345
Sb 0.411 0.679 0.168
Sb 0.091 0.594 0.095
Sb 0.307 0.602 0.422
Ir 0.816 0.830 0.509
Ir 0.357 0.823 0.511
Ir 0.169 0.672 0.763
Ir 0.833 0.326 0.499
Ir 0.137 0.150 0.770
Ir 0.703 0.168 0.754
Ir 0.345 0.336 0.008
Ir 0.670 0.664 0.759
Ir 0.851 0.844 0.004
Ir 0.310 0.852 0.008
Ir 0.146 0.706 0.255
Ir 0.871 0.273 0.016
Ir 0.156 0.160 0.255
Ir 0.681 0.166 0.257
Ir 0.322 0.338 0.508
Ir 0.663 0.677 0.256
U has 7 to 9 neighbours at 2.52–3.60 Å (uncounted ones from 3.35); Sb has 5 to 8 neighbours at 2.62–3.82 Å (uncounted ones from 3.35); Ir has 5 to 8 neighbours at 2.52–3.65 Å (uncounted ones from 2.82).
Volume 22.62 Å³/atom. Energy +69.2 meV/atom.

S103, with 18 atoms in the cell that was calculated:
Cm; a 20.104, b 4.620, c 9.363, α 90.0, β 102.8, γ 90.0
U 2a 0.041 0.500 0.689
U 2a 0.371 0.500 0.854
U 2a 0.204 0.000 0.023
Sb 2a 0.210 0.000 0.517
Sb 2a 0.035 0.000 0.932
Sb 2a 0.203 0.500 0.777
Sb 2a 0.040 0.500 0.197
Sb 2a 0.370 0.000 0.093
Sb 2a 0.045 0.000 0.449
Sb 2a 0.377 0.500 0.354
Sb 2a 0.210 0.500 0.265
Sb 2a 0.375 0.000 0.611
Ir 2a 0.125 0.500 0.489
Ir 2a 0.118 0.500 0.987
Ir 2a 0.455 0.500 0.640
Ir 2a 0.453 0.500 0.136
Ir 2a 0.292 0.000 0.302
Ir 2a 0.285 0.000 0.806
U has 10 neighbours at 2.78–3.31 Å; Sb has 6 to 8 neighbours at 2.77–3.31 Å (uncounted ones from 3.23); Ir has 2 to 8 neighbours at 2.77–2.89 Å (uncounted ones from 2.80).
Volume 23.55 Å³/atom. Energy +69.4 meV/atom.

S104, with 6 atoms in the cell that was calculated:
Pm; a 5.031, b 4.294, c 6.510, α 90.0, β 90.9, γ 90.0
U 1a 0.869 0.000 0.122
Sb 1b 0.638 0.500 0.781
Sb 1a 0.061 0.000 0.621
Sb 1b 0.358 0.500 0.233
Ir 1a 0.369 0.000 0.967
Ir 1b 0.856 0.500 0.397
U has 8 neighbours at 2.70–3.34 Å (uncounted ones from 3.37); Sb has 7 or 8 neighbours at 2.71–3.43 Å (uncounted ones from 3.29); Ir has 5 or 7 neighbours at 2.70–2.79 Å (uncounted ones from 2.82).
Volume 23.43 Å³/atom. Energy +69.4 meV/atom.

S105, with 48 atoms in the cell that was calculated:
P1; a 9.291, b 11.708, c 11.726, α 85.4, β 66.7, γ 67.1
U 0.111 0.884 0.867
U 0.886 0.127 0.128
U 0.764 0.922 0.566
U 0.613 0.389 0.378
U 0.171 0.720 0.447
U 0.243 0.426 0.074
U 0.487 0.847 0.158
U 0.666 0.217 0.950
Sb 0.962 0.366 0.682
Sb 0.943 0.372 0.959
Sb 0.527 0.552 0.129
Sb 0.329 0.082 0.741
Sb 0.384 0.595 0.624
Sb 0.773 0.640 0.542
Sb 0.696 0.954 0.860
Sb 0.510 0.796 0.875
Sb 0.954 0.633 0.701
Sb 0.898 0.688 0.000
Sb 0.568 0.484 0.834
Sb 0.775 0.895 0.284
Sb 0.701 0.212 0.612
Sb 0.453 0.873 0.448
Sb 0.027 0.061 0.627
Sb 0.838 0.575 0.239
Sb 0.272 0.140 0.047
Sb 0.209 0.453 0.358
Sb 0.017 0.300 0.383
Sb 0.464 0.126 0.202
Sb 0.393 0.190 0.504
Sb 0.076 0.984 0.329
Sb 0.263 0.393 0.796
Sb 0.201 0.712 0.109
Ir 0.246 0.438 0.574
Ir 0.726 0.429 0.575
Ir 0.735 0.108 0.397
Ir 0.496 0.670 0.328
Ir 0.508 0.847 0.653
Ir 0.011 0.842 0.675
Ir 0.994 0.682 0.330
Ir 0.738 0.588 0.911
Ir 0.771 0.943 0.058
Ir 0.215 0.932 0.072
Ir 0.235 0.613 0.895
Ir 0.985 0.171 0.836
Ir 0.976 0.329 0.172
Ir 0.537 0.327 0.182
Ir 0.488 0.183 0.833
Ir 0.244 0.086 0.408
U has 7 to 9 neighbours at 2.57–3.74 Å (uncounted ones from 3.36); Sb has 5 to 8 neighbours at 2.62–3.90 Å (uncounted ones from 3.18); Ir has 5 to 8 neighbours at 2.57–3.68 Å (uncounted ones from 2.91).
Volume 22.41 Å³/atom. Energy +70.4 meV/atom.

S106, with 24 atoms in the cell that was calculated:
P1; a 6.414, b 6.549, c 13.044, α 90.4, β 90.1, γ 90.7
U 0.550 0.024 0.260
U 0.738 0.313 0.900
U 0.533 0.016 0.758
U 0.019 0.015 0.483
Sb 0.350 0.392 0.078
Sb 0.214 0.653 0.337
Sb 0.104 0.882 0.953
Sb 0.084 0.129 0.212
Sb 0.722 0.373 0.414
Sb 0.854 0.642 0.173
Sb 0.340 0.409 0.582
Sb 0.337 0.606 0.824
Sb 0.522 0.944 0.508
Sb 0.057 0.129 0.718
Sb 0.593 0.903 0.036
Sb 0.845 0.650 0.677
Ir 0.298 0.263 0.386
Ir 0.248 0.773 0.137
Ir 0.782 0.763 0.371
Ir 0.741 0.269 0.114
Ir 0.271 0.235 0.885
Ir 0.240 0.786 0.636
Ir 0.743 0.722 0.874
Ir 0.728 0.270 0.620
U has 4 to 9 neighbours at 2.66–3.31 Å (uncounted ones from 3.35); Sb has 5 to 8 neighbours at 2.60–3.76 Å (uncounted ones from 3.29); Ir has 5 to 7 neighbours at 2.60–3.09 Å (uncounted ones from 2.82).
Volume 22.83 Å³/atom. Energy +71.9 meV/atom.

S107, with 36 atoms in the cell that was calculated:
P1; a 6.548, b 8.076, c 17.826, α 90.7, β 99.6, γ 113.8
U 0.516 0.000 0.998
U 0.513 0.680 0.331
U 0.758 0.255 0.244
U 0.000 0.508 0.511
U 0.035 0.202 0.820
U 0.244 0.724 0.737
Sb 0.757 0.093 0.405
Sb 0.488 0.504 0.498
Sb 0.256 0.083 0.410
Sb 0.745 0.405 0.081
Sb 0.013 0.834 0.161
Sb 0.520 0.843 0.163
Sb 0.257 0.422 0.078
Sb 0.265 0.269 0.248
Sb 0.998 0.657 0.334
Sb 0.300 0.598 0.908
Sb 0.012 0.008 0.990
Sb 0.806 0.590 0.919
Sb 0.248 0.945 0.585
Sb 0.171 0.345 0.664
Sb 0.749 0.395 0.704
Sb 0.733 0.944 0.573
Sb 0.779 0.786 0.751
Sb 0.511 0.152 0.832
Ir 0.645 0.719 0.036
Ir 0.889 0.963 0.283
Ir 0.139 0.551 0.207
Ir 0.358 0.787 0.456
Ir 0.629 0.380 0.376
Ir 0.375 0.124 0.121
Ir 0.105 0.210 0.524
Ir 0.471 0.472 0.795
Ir 0.616 0.027 0.706
Ir 0.891 0.287 0.952
Ir 0.150 0.882 0.872
Ir 0.862 0.671 0.613
U has 7 or 10 neighbours at 2.70–3.37 Å (uncounted ones from 3.38); Sb has 4 to 9 neighbours at 2.62–3.45 Å (uncounted ones from 3.14); Ir has 2 to 8 neighbours at 2.62–3.08 Å (uncounted ones from 2.80).
Volume 23.52 Å³/atom. Energy +72.2 meV/atom.
